# Powder patterns and thermal motion: Sr3Y13Al4, polymorph S14

DFT here is VASP in r²SCAN+rVV10.

Sr3Y13Al4 is treated as an alloy, with no charges.

Conventional cell of polymorph S14 at 300 K, from DFT's static cell and the learned potential's expansion by zero-point and thermal motion together
| Space group | a (Å) | b | c | α (°) | β | γ |
| --- | --- | --- | --- | --- | --- | --- |
| Cm | 12.642 | 3.799 | 27.646 | 90.0 | 101.3 | 90.0 |

Its highest X-ray peaks from 2θ = 3.1° to 70°, simulated for a wavelength of 1.5406 Å and lines 0.12° wide, each given by the reflection that adds the most at its top, and how far the learned potential's own cell would shift that
| h k l | d (Å) | 2θ (°) | Peak's height (highest = 100) | Shift in 2θ (°) |
| --- | --- | --- | --- | --- |
| 0 0 1 | 27.110 | 3.26 | 69 | 0.02 |
| 2 0 7 | 3.029 | 29.47 | 51 | 0.23 |
| 1 1 5 | 2.940 | 30.38 | 82 | 0.32 |
| 3 1 −2 | 2.813 | 31.78 | 31 | 0.21 |
| 1 1 6 | 2.754 | 32.49 | 31 | 0.33 |
| 3 1 −4 | 2.715 | 32.97 | 100 | 0.19 |

Mean square displacements in S14 at 300 K, in the learned potential (Å²)
| Al | Sr | Y |
| --- | --- | --- |
| 0.0239 | 0.0232 | 0.0138 |

Limits and warnings
Texture, absorption, anomalous scattering and diffuse scattering are left out.
With the force constants interpolated between the supercell's own wave vectors, S14 has imaginary modes down to 0.18i THz, which are left out of any sum that meets them. At q = (−1, 7/15, 8/15) in the conventional cell's reciprocal axes, interpolation gives 0.18i THz, and a supercell that holds that wave vector gives 0.19i THz. So the potential has a weak instability there, and values that hang on the lowest modes are unsure.
